# Powder patterns and thermal motion: LiGaPdI4, polymorph S41

DFT here is VASP in r²SCAN+rVV10.

The nominal charges in LiGaPdI4 are Li +1, Ga +1, Pd +2 and I -1.

Conventional cell of polymorph S41 at 300 K, from DFT's static cell and the learned potential's expansion by zero-point and thermal motion together
| Space group | a (Å) | b | c | α (°) | β | γ |
| --- | --- | --- | --- | --- | --- | --- |
| Cm | 14.516 | 8.156 | 7.522 | 90.0 | 93.5 | 90.1 |

Its highest X-ray peaks from 2θ = 3.1° to 70°, simulated for a wavelength of 1.5406 Å and lines 0.12° wide, each given by the reflection that adds the most at its top, and how far the learned potential's own cell would shift that
| h k l | d (Å) | 2θ (°) | Peak's height (highest = 100) | Shift in 2θ (°) |
| --- | --- | --- | --- | --- |
| 2 0 0 | 7.244 | 12.21 | 28 | 0.19 |
| 4 0 0 | 3.622 | 24.56 | 36 | 0.38 |
| 0 2 1 | 3.583 | 24.83 | 30 | 0.22 |
| 2 2 −1 | 3.249 | 27.43 | 100 | 0.26 |
| 2 2 1 | 3.174 | 28.09 | 66 | 0.30 |
| 0 2 3 | 2.133 | 42.35 | 36 | 0.30 |

Mean square displacements in S41 at 300 K, in the learned potential (Å²)
| Li | Ga | Pd | I |
| --- | --- | --- | --- |
| 0.0405 | 0.0195 | 0.0168 | 0.0207 |

Limits and warnings
Texture, absorption, anomalous scattering and diffuse scattering are left out.
In S41 44% of the rms force at 600 K isn't harmonic, so its values at that temperature and above are rough.
For Li in S41 52% of the rms force isn't harmonic at 300 K, so that element's motion is rough from there.
No separate long-range electric term is added to the phonons, so the splitting of longitudinal from transverse optical modes is missing at Γ and rough near it.
